# A search for the first reaction for F2-1: Y12ZnSn4

Its self-consistent runs, the preliminary ones and those for corrections included. Energies and band edges depend on the cutoff and k-points, and different programs and functionals share no zero
| Program | Functional | Cutoff (eV) | Cell | Å³/atom | k-points | Energy (eV) | Pressure (GPa) | Largest force (eV/Å) |
| --- | --- | --- | --- | --- | --- | --- | --- | --- |
| VASP | r2scan+rvv10 (spin) | 500 | Y10Sn6 | 28.647 | 4 | −361.02532 |  | 0.0621 |
| VASP | r2scan+rvv10 (spin) | 600 | Y10Sn6 | 28.359 | 9 | −360.97263 | 0.002 | 0.0121 |
| VASP | r2scan+rvv10 (spin) | 600 | Y10Sn6 | 28.359 | 9 | −360.97263 | 0.007 | 0.0124 |
| VASP | r2scan+rvv10 (spin) | 500 | Y10Sn6 | 28.359 | 12 | −360.92973 |  | 0.0174 |
| VASP | r2scan+rvv10 | 500 | Y10Sn6 | 28.359 | 12 | −360.91715 |  | 0.0025 |
| VASP | r2scan+rvv10 (spin) | 600 | Y10Sn6 | 28.359 | 20 | −360.94903 | 0.005 | 0.0122 |
| VASP | r2scan+rvv10 (spin) | 500 | Y8Zn4 | 25.860 | 9 | −197.83976 |  | 0.1263 |
| VASP | r2scan+rvv10 | 600 | Y8Zn4 | 25.525 | 9 | −197.87059 | −0.041 | 0.0048 |
| VASP | r2scan+rvv10 | 600 | Y8Zn4 | 25.525 | 30 | −197.90396 | 0.138 | 0.0813 |
| VASP | r2scan+rvv10 (spin) | 500 | Y8Zn4 | 25.525 | 24 | −197.89716 |  | 0.0914 |
| VASP | r2scan+rvv10 | 500 | Y8Zn4 | 25.525 | 24 | −197.89714 |  | 0.0908 |
| VASP | r2scan+rvv10 | 600 | Y8Zn4 | 25.525 | 39 | −197.90337 | 0.166 | 0.0842 |
| VASP | r2scan+rvv10 (spin) | 500 | Ta15Sn1 | 18.487 | 3 | −785.70969 |  | 0.5729 |
| VASP | r2scan+rvv10 | 600 | Ta15Sn1 | 18.237 | 4 | −785.95887 | −0.010 | 0.0057 |
| VASP | r2scan+rvv10 (spin) | 500 | Ta15Sn1 | 18.237 | 11 | −785.89956 |  | 0.0302 |
| VASP | r2scan+rvv10 | 500 | Ta15Sn1 | 18.237 | 11 | −785.89956 |  | 0.0273 |
| VASP | r2scan+rvv10 | 600 | Ta15Sn1 | 18.237 | 18 | −786.00546 | 0.154 | 0.0211 |
| VASP | r2scan+rvv10 (spin) | 500 | Y10Zn4Sn2 | 26.241 | 5 | −291.28229 |  | 0.1071 |
| VASP | r2scan+rvv10 | 600 | Y10Zn4Sn2 | 26.167 | 6 | −291.33690 | 0.001 | 0.0044 |
| VASP | r2scan+rvv10 (spin) | 500 | Y10Zn4Sn2 | 26.167 | 12 | −291.31287 |  | 0.0148 |
| VASP | r2scan+rvv10 | 500 | Y10Zn4Sn2 | 26.167 | 12 | −291.31288 |  | 0.0154 |
| VASP | r2scan+rvv10 | 600 | Y10Zn4Sn2 | 26.167 | 18 | −291.31903 | 0.045 | 0.0126 |
